# A search for the first reaction for F1-1: Al5Bi2Cl21

Its self-consistent runs, the preliminary ones and those for corrections included. Energies and band edges depend on the cutoff and k-points, and different programs and functionals share no zero
| Program | Functional | Cutoff (eV) | Cell | Å³/atom | k-points | Energy (eV) | Pressure (GPa) | Largest force (eV/Å) |
| --- | --- | --- | --- | --- | --- | --- | --- | --- |
| VASP | r2scan+rvv10 (spin) | 500 | Al2Cl6 | 23.425 | 10 | −62.46462 |  | 0.0332 |
| VASP | r2scan+rvv10 | 600 | Al2Cl6 | 21.958 | 10 | −62.51105 | 0.024 | 0.0033 |
| VASP | r2scan+rvv10 | 600 | Al2Cl6 | 21.958 | 39 | −62.51158 | 0.114 | 0.0037 |
| VASP | r2scan+rvv10 (spin) | 500 | Bi2Cl6 | 27.472 | 11 | −159.80792 |  | 0.0379 |
| VASP | r2scan+rvv10 | 600 | Bi2Cl6 | 25.738 | 8 | −159.85772 | 0.055 | 0.0154 |
| VASP | r2scan+rvv10 | 600 | Bi2Cl6 | 25.738 | 28 | −159.86136 | 0.116 | 0.0211 |
| VASP | r2scan+rvv10 (spin) | 500 | Au8Al1 | 17.440 | 14 | −402.80657 |  | 0.0932 |
| VASP | r2scan+rvv10 | 600 | Au8Al1 | 16.938 | 17 | −402.91369 | −0.037 | 0.0014 |
| VASP | r2scan+rvv10 (spin) | 500 | Au8Al1 | 16.938 | 53 | −402.81242 |  | 0.0877 |
| VASP | r2scan+rvv10 | 500 | Au8Al1 | 16.938 | 53 | −402.81242 |  | 0.0882 |
| VASP | r2scan+rvv10 | 600 | Au8Al1 | 16.938 | 93 | −402.89488 | 0.292 | 0.1001 |
| VASP | r2scan+rvv10 (spin) | 500 | Au4Cl4 | 25.934 | 6 | −223.03922 |  | 0.0053 |
| VASP | r2scan+rvv10 | 600 | Au4Cl4 | 24.408 | 5 | −223.10952 | −0.010 | 0.0025 |
| VASP | r2scan+rvv10 | 600 | Au4Cl4 | 24.408 | 18 | −223.12232 | −0.033 | 0.0043 |
| VASP | r2scan+rvv10 (spin) | 500 | Bi2Cl6 | 25.222 | 12 | −159.81692 |  | 0.1250 |
| VASP | r2scan+rvv10 | 600 | Bi2Cl6 | 25.045 | 8 | −159.82542 | 0.109 | 0.0078 |
| VASP | r2scan+rvv10 | 600 | Bi2Cl6 | 25.045 | 28 | −159.83935 | 0.067 | 0.0140 |
